# Phonons of CsMgF3 in DFT: Cs3MgZnNiF9

Calculated with VASP (r²SCAN+rVV10) and phonopy.

## The displacements

| Run | Atom | Displacement (Å) | Energy above the undisplaced cell (meV) | Restoring force over displacement (eV/Å²) | Electronic steps |
| --- | --- | --- | --- | --- | --- |
| 1 | Cs 1 | −0.0120 0.0069 −0.0144 | 0.54 | 3.199 | 10 |
| 2 | Cs 9 | −0.0120 0.0069 −0.0144 | 0.90 | 3.116 | 10 |
| 3 | Mg 13 | −0.0120 0.0069 −0.0144 | 2.59 | 11.682 | 10 |
| 4 | Mg 21 | −0.0120 0.0069 −0.0144 | 3.46 | 15.960 | 10 |
| 5 | F 25 | −0.0120 0.0069 −0.0144 | 1.48 | 5.359 | 10 |
| 6 | F 25 | −0.0000 0.0139 0.0144 | 1.95 | 8.592 | 12 |
| 7 | F 49 | −0.0000 0.0139 0.0144 | 1.75 | 6.534 | 11 |
| 8 | F 49 | −0.0120 0.0069 −0.0144 | 0.88 | 3.015 | 10 |
| 9 | Cs 1 | 0.0120 −0.0069 0.0144 | 1.29 | 3.206 | 10 |
| 10 | Mg 13 | 0.0120 −0.0069 0.0144 | 2.63 | 11.651 | 10 |
| 11 | F 25 | 0.0120 −0.0069 0.0144 | 1.50 | 5.099 | 10 |
| 12 | F 25 | 0.0000 −0.0139 −0.0144 | 1.91 | 7.915 | 12 |
| 13 | Cs 9 | 0.0120 −0.0069 0.0144 | 0.90 | 3.116 | 12 |
| 14 | Mg 21 | 0.0120 −0.0069 0.0144 | 3.46 | 15.958 | 10 |
| 15 | F 49 | 0.0000 −0.0139 −0.0144 | 1.75 | 6.535 | 10 |
| 16 | F 49 | 0.0120 −0.0069 0.0144 | 0.88 | 3.017 | 10 |

## The run that the report quotes

```
DAV:   4    -0.678056993969E+03   -0.24626E-02   -0.78690E-02   736   0.144E+00    0.890E-01
DAV:   5    -0.678054016043E+03    0.29779E-02   -0.42915E-03   768   0.305E-01    0.421E-01
DAV:   6    -0.678052758801E+03    0.12572E-02   -0.15014E-02   784   0.529E-01    0.148E-01
DAV:   7    -0.678052658023E+03    0.10078E-03   -0.98788E-04   752   0.144E-01    0.109E-01
DAV:   8    -0.678052658372E+03   -0.34950E-06   -0.75175E-05   752   0.254E-02    0.695E-02
DAV:   9    -0.678052650413E+03    0.79598E-05   -0.29308E-05   696   0.255E-02    0.362E-02
DAV:  10    -0.678052652196E+03   -0.17834E-05   -0.27842E-06   376   0.663E-03
   1 F= -.67805265E+03 E0= -.67805265E+03  d E =-.184110E-24
```

```
  FREE ENERGIE OF THE ION-ELECTRON SYSTEM (eV)
  ---------------------------------------------------
  free  energy   TOTEN  =      -678.05265220 eV

  energy  without entropy=     -678.05265220  energy(sigma->0) =     -678.05265220
 POSITION                                       TOTAL-FORCE (eV/Angst)
 -----------------------------------------------------------------------------------
      3.05068     10.84684     -4.96421         0.012933     -0.000330      0.023905
     -3.05067     10.84684     -4.96421        -0.002529      0.002498     -0.001316
      0.00001      9.08553    -12.28294        -0.002391      0.004675     -0.002222
      0.00000      5.56292     -4.96421         0.001662      0.001396      0.000060
     -1.76696      6.02507    -12.28294        -0.005244     -0.000267     -0.002222
     -1.76696      2.50246     -4.96421         0.006752     -0.011035      0.023905
      1.28371      7.78637     -4.96421        -0.000378     -0.002137      0.000060
     -4.81763      7.78637     -4.96421        -0.003428      0.000941     -0.001316
      1.76697      6.02507    -12.28294         0.049575     -0.028622      0.048456
      1.76696      2.50246     -4.96421         0.000515     -0.000801     -0.000594
      4.81764      7.78637     -4.96421         0.000951     -0.000046     -0.000594
     -1.28371      7.78637     -4.96421         0.002510     -0.001449     -0.000918
      3.05067      3.24360     -2.35452        -0.002299     -0.001722      0.000346
     -3.05067      3.24360     -2.35452         0.013114     -0.004783      0.025277
     -0.00000      8.52752     -2.35452         0.001902     -0.002838      0.001707
     -0.00000      5.00491      4.96421        -0.002144      0.000496     -0.000561
      1.76696     11.58799     -2.35452         0.010699     -0.008965      0.025277
      1.76696      8.06537      4.96421        -0.001502      0.001609     -0.000561
      4.81763      6.30407     -2.35452         0.000342      0.002852      0.000346
     -1.28371      6.30407     -2.35452         0.003409     -0.000228      0.001707
     -1.76696     11.58799     -2.35452        -0.002902      0.001139      0.001049
     -1.76696      8.06537      4.96421         0.055154     -0.031843      0.059433
      1.28371      6.30407     -2.35452        -0.000927      0.000535      0.000698
     -4.81763      6.30407     -2.35452        -0.002438      0.001944      0.001049
      4.57601      7.92587      0.00000        -0.002135      0.001233     -0.001574
     -1.52533      7.92587      0.00000         0.003572     -0.002062     -0.001848
      1.52534      6.16457     -7.31873         0.003558     -0.002054     -0.001770
      1.52534      2.64196      0.00000        -0.002135      0.001232     -0.001574
     -4.57601      7.92587      0.00000        -0.002517     -0.003469     -0.006150
      1.52534      7.92587      0.00000         0.000492      0.000343     -0.000054
     -1.52534      2.64196      0.00000        -0.002524     -0.003494     -0.006179
     -1.52533      6.16457     -7.31873         0.000499      0.000341     -0.000036
      3.05067      3.52261     -7.31873         0.001764      0.003932     -0.006179
     -3.05067      3.52261     -7.31873         0.001746      0.003914     -0.006150
      0.00000      8.80653     -7.31873        -0.000046     -0.000603     -0.000036
      0.00000      5.28392      0.00000        -0.000051     -0.000597     -0.000054
      3.05067      8.80653      0.96716         0.002284     -0.002673      0.001935
     -3.05067      8.80653      0.96716        -0.017922      0.010347      0.055011
      0.00000      7.04522     -6.35157        -0.002551      0.001473     -0.001175
      0.00000      3.52261      0.96716         0.003457     -0.000641      0.001935
      3.05067      5.28392     -8.28589        -0.018516      0.010690      0.058403
     -3.05067      5.28392     -8.28589         0.002276     -0.002668      0.004246
      0.00000     10.56783     -8.28589         0.003448     -0.000637      0.004246
      0.00000      7.04522     -0.96716        -0.002596      0.001499      0.001154
     -3.03866      1.75437     -3.64496        -0.137130      0.079172     -0.290594
      3.05067      1.76131     -3.65936         0.004109     -0.000455     -0.000069
     -0.00000      3.52261      3.65936         0.002449     -0.003331     -0.000069
      0.00000      7.04522     -3.65936        -0.002468      0.001425     -0.001880
      0.00000      7.04522     -9.98685         0.006344     -0.003663     -0.032474
      0.00000      3.52261     -2.66812         0.007998      0.008539     -0.026140
      3.05067      8.80653     -2.66812        -0.003396     -0.011196     -0.026140
     -3.05067      8.80653     -2.66812         0.000782     -0.000452     -0.024241
      0.00000     10.56783     -4.65061         0.007984      0.008466      0.023999
      0.00000      7.04522      2.66812         0.006257     -0.003613      0.017511
      3.05067      5.28392     -4.65061         0.000721     -0.000416      0.025805
     -3.05067      5.28392     -4.65061        -0.003340     -0.011147      0.023999
      0.00000      0.00000      0.00000         0.008400     -0.004850      0.009643
      0.00000      3.52261     -7.31873        -0.003955     -0.000408      0.001379
     -3.05067      5.28392      0.00000        -0.001624      0.003630      0.001379
      3.05067      5.28392      0.00000         0.001426     -0.000824      0.000767
 -----------------------------------------------------------------------------------
    total drift:                               -0.000232      0.000140     -0.000142
```

## Frequencies at the wave vectors that the supercell holds, in THz

(0.000, 0.500, 0.500): 1.68 2.00 2.03 2.05 2.09 2.40 2.42 2.81 2.81 3.58 3.78 4.28 4.43 4.45 4.74 4.98 5.18 5.46 5.71 6.00 6.63 7.35 7.38 7.53 7.88 8.16 8.59 8.78 8.83 8.87 9.90 9.92 9.95 10.56 11.30 11.69 11.83 12.19 12.88 12.90 13.24 13.37 13.83 14.45 16.18

Further known sources of error: the phonons' missing dipole–dipole term.
